# Thermal expansion and heat capacity: NaCr3Cl8O, polymorph S29

The nominal charges in NaCr3Cl8O are Na +1, Cr +3, Cl -1 and O -2.

Thermal expansion and heat capacity of polymorph S29, from harmonic phonons in the learned potential
| At 300 K | Value | Error bar | The bar covers |
| --- | --- | --- | --- |
| Volume expansion, first order (10⁻⁶/K) | 67.5 | ±7.7 | supercell, mesh and strain; the two theories |
| Volume expansion, quasi-harmonic over volume (10⁻⁶/K) | 75.1 | ±7.7 | the two theories; the fit's range |
| Grüneisen parameter, αBV/Cv | 0.91 | ±0.10 | supercell, mesh and strain; the two theories |
| Cp (J/(K mol of atoms)) | 22.61 | ±0.06 | supercell, mesh and strain; the expansion's bar |
| Vibrational entropy (J/(K mol of atoms)) | 28.08 | ±0.01 | supercell, mesh and strain |
| Static bulk modulus (GPa) | 24.0 | ±0.1 | supercell, mesh and strain |
| Bulk modulus, quasi-harmonic over volume (GPa) | 20.5 | ±0.2 | the fit's range |
| Cp (J/(g K)) | 0.614 | ±0.002 | supercell, mesh and strain; the expansion's bar |
| Debye temperature of the hot limit, from the mean square frequency (K) | 491 | not calculated | nothing |

Linear expansion of S29 at 300 K, to first order (10⁻⁶/K)
| Run | Along a | Along b | Along c | Least principal value | Middle | Greatest |
| --- | --- | --- | --- | --- | --- | --- |
| Main | 11.1 | 0.3 | 57.0 | −32.1 | 8.2 | 91.3 |
| Repeated with other settings | 11.0 | 0.5 | 56.2 | −30.7 | 8.1 | 89.4 |

Against temperature
| T (K) | Volume expansion, first order (10⁻⁶/K) | Volume expansion, quasi-harmonic over volume (10⁻⁶/K) | Cp, first order (J/(g K)) | Bulk modulus, quasi-harmonic over volume (GPa) |
| --- | --- | --- | --- | --- |
| 100 | 47.7 | 50.1 | 0.336 | 22.7 |
| 200 | 62.8 | 67.7 | 0.539 | 21.6 |
| 300 | 67.5 | 75.1 | 0.614 | 20.5 |

Sources of the error bar on the first-order volume expansion of S29, added in quadrature
| Source | Arithmetic | Change (10⁻⁶/K) |
| --- | --- | --- |
| supercell, mesh and strain | 66.81 − 67.49 | −0.68 |
| the two theories | 75.12 − 67.49 | 7.63 |

Limits and warnings
No bar covers anharmonicity beyond the quasi-harmonic level or the functional's error.
The potential has no spins, so magnetic order, its heat capacity and its coupling to the lattice are left out.
For Na in S29 60% of the rms force isn't harmonic at 600 K, so that element's motion is rough from there.
No separate long-range electric term is added to the phonons, so the splitting of longitudinal from transverse optical modes is missing at Γ and rough near it.
Values above room temperature assume that the phase survives.

Wall time and hardware
The relaxation and the phonons at rest, under strain and at each volume, with their tests, in the learned potential, for S29 (26 atoms in the cell): 8 s on one H100 and 20 CPU cores, both shared with up to five other calculations.
